# Thermodynamic integration for F1-1: Cs3K4Hg9Au2Cl27

Its self-consistent runs, the preliminary ones and those for corrections included. Energies and band edges depend on the cutoff and k-points, and different programs and functionals share no zero
| Program | Functional | Cutoff (eV) | Cell | Å³/atom | k-points | Energy (eV) | Pressure (GPa) | Largest force (eV/Å) |
| --- | --- | --- | --- | --- | --- | --- | --- | --- |
| VASP | r2scan+rvv10 | 600 | Cs3K4Hg9Au2Cl27 | 28.818 | 7 | −860.15908 | 0.048 | 0.0453 |
| VASP | r2scan+rvv10 | 600 | Cs6K8Hg18Au4Cl54 | 34.548 | 2 | −1697.10999 | −0.547 | 3.0650 |
| VASP | r2scan+rvv10 | 600 | Cs6K8Hg18Au4Cl54 | 36.072 | 2 | −1689.75397 | 0.062 | 2.4060 |
| VASP | r2scan+rvv10 | 600 | Cs3K4Hg9Au2Cl27 | 41.001 | 3 | −840.38327 | −0.370 | 7.0153 |
| VASP | r2scan+rvv10 | 600 | Cs6K8Hg18Au4Cl54 | 29.936 | 2 | −1716.13377 | −0.075 | 1.4856 |
| VASP | r2scan+rvv10 | 600 | Cs6K8Hg18Au4Cl54 | 41.104 | 2 | −1681.52497 | −0.460 | 3.1676 |
| VASP | r2scan+rvv10 | 600 | Cs3K4Hg9Au2Cl27 | 38.263 | 3 | −843.99049 | 0.040 | 4.1895 |
| VASP | r2scan+rvv10 | 600 | Cs6K8Hg18Au4Cl54 | 35.905 | 2 | −1697.77613 | −0.109 | 3.2936 |
| VASP | r2scan+rvv10 | 600 | Cs6K8Hg18Au4Cl54 | 33.508 | 2 | −1705.74125 | −0.751 | 2.7137 |
| VASP | r2scan+rvv10 | 600 | Cs3K4Hg9Au2Cl27 | 36.359 | 3 | −843.49661 | −0.409 | 3.1883 |
| VASP | r2scan+rvv10 | 600 | Cs6K8Hg18Au4Cl54 | 31.688 | 2 | −1709.17502 | −0.469 | 2.6215 |
| VASP | r2scan+rvv10 | 600 | Cs6K8Hg18Au4Cl54 | 30.763 | 2 | −1715.37727 | −0.208 | 1.9689 |
| VASP | r2scan+rvv10 | 600 | Cs3K4Hg9Au2Cl27 | 30.701 | 3 | −855.44625 | −0.550 | 2.1560 |
| VASP | r2scan+rvv10 | 600 | Cs6K8Hg18Au4Cl54 | 41.170 | 2 | −1673.95362 | 0.797 | 5.5848 |
